# Phonons of F1-1 in DFT: MnSn4HN3

Calculated with VASP (r²SCAN+rVV10) and phonopy.

## The displacements

| Run | Atom | Displacement (Å) | Energy above the undisplaced cell (meV) | Restoring force over displacement (eV/Å²) | Electronic steps |
| --- | --- | --- | --- | --- | --- |
| 1 | H 1 | 0.0000 0.0200 0.0000 | 0.59 | 3.020 | 31 |
| 2 | H 1 | −0.0046 0.0066 0.0183 | 3.50 | 17.102 | 30 |
| 3 | H 1 | 0.0189 0.0066 0.0000 | 2.37 | 11.757 | 30 |
| 4 | N 7 | 0.0000 0.0200 0.0000 | 2.19 | 10.766 | 30 |
| 5 | N 7 | −0.0046 0.0066 0.0183 | 2.84 | 10.010 | 30 |
| 6 | N 7 | 0.0189 0.0066 0.0000 | 2.24 | 11.453 | 30 |
| 7 | N 13 | 0.0000 0.0200 0.0000 | 2.67 | 13.252 | 30 |
| 8 | N 13 | −0.0046 0.0066 0.0183 | 4.76 | 24.777 | 30 |
| 9 | N 13 | 0.0189 0.0066 0.0000 | 4.14 | 21.130 | 30 |
| 10 | N 19 | 0.0000 0.0200 0.0000 | 1.71 | 8.840 | 30 |
| 11 | N 19 | −0.0046 0.0066 0.0183 | 2.43 | 13.571 | 31 |
| 12 | N 19 | 0.0189 0.0066 0.0000 | 2.22 | 10.587 | 30 |
| 13 | Mn 25 | 0.0000 0.0200 0.0000 | 2.00 | 9.791 | 30 |
| 14 | Mn 25 | −0.0046 0.0066 0.0183 | 2.06 | 9.427 | 30 |
| 15 | Mn 25 | 0.0189 0.0066 0.0000 | 1.57 | 10.750 | 30 |
| 16 | Sn 31 | 0.0000 0.0200 0.0000 | 3.17 | 15.855 | 30 |
| 17 | Sn 31 | −0.0046 0.0066 0.0183 | 2.57 | 14.370 | 30 |
| 18 | Sn 31 | 0.0189 0.0066 0.0000 | 3.10 | 13.817 | 30 |
| 19 | Sn 37 | 0.0000 0.0200 0.0000 | 2.83 | 13.905 | 30 |
| 20 | Sn 37 | −0.0046 0.0066 0.0183 | 1.51 | 11.068 | 31 |
| 21 | Sn 37 | 0.0189 0.0066 0.0000 | 3.02 | 11.621 | 30 |
| 22 | Sn 43 | 0.0000 0.0200 0.0000 | 0.81 | 3.964 | 30 |
| 23 | Sn 43 | −0.0046 0.0066 0.0183 | 0.40 | 6.153 | 31 |
| 24 | Sn 43 | 0.0189 0.0066 0.0000 | 1.61 | 5.953 | 30 |
| 25 | Sn 49 | 0.0000 0.0200 0.0000 | 0.44 | 2.638 | 30 |
| 26 | Sn 49 | −0.0046 0.0066 0.0183 | 2.26 | 4.877 | 30 |
| 27 | Sn 49 | 0.0189 0.0066 0.0000 | −0.20 | 2.971 | 30 |
| 28 | H 1 | 0.0000 −0.0200 0.0000 | 0.62 | 3.021 | 30 |
| 29 | H 1 | 0.0046 −0.0066 −0.0183 | 3.21 | 16.416 | 30 |
| 30 | H 1 | −0.0189 −0.0066 −0.0000 | 2.33 | 11.756 | 30 |
| 31 | N 7 | 0.0000 −0.0200 0.0000 | 2.11 | 10.751 | 32 |
| 32 | N 7 | 0.0046 −0.0066 −0.0183 | 1.10 | 9.652 | 30 |
| 33 | N 7 | −0.0189 −0.0066 −0.0000 | 2.26 | 11.070 | 31 |
| 34 | N 13 | 0.0000 −0.0200 0.0000 | 2.63 | 13.250 | 33 |
| 35 | N 13 | 0.0046 −0.0066 −0.0183 | 5.24 | 25.196 | 30 |
| 36 | N 13 | −0.0189 −0.0066 −0.0000 | 4.21 | 20.592 | 30 |
| 37 | N 19 | 0.0000 −0.0200 0.0000 | 1.86 | 8.833 | 30 |
| 38 | N 19 | 0.0046 −0.0066 −0.0183 | 2.93 | 13.195 | 31 |
| 39 | N 19 | −0.0189 −0.0066 −0.0000 | 2.03 | 10.483 | 30 |
| 40 | Mn 25 | 0.0000 −0.0200 0.0000 | 1.95 | 9.719 | 28 |
| 41 | Mn 25 | 0.0046 −0.0066 −0.0183 | 1.83 | 9.638 | 31 |
| 42 | Mn 25 | −0.0189 −0.0066 −0.0000 | 2.84 | 11.340 | 31 |
| 43 | Sn 31 | 0.0000 −0.0200 0.0000 | 3.16 | 15.825 | 30 |
| 44 | Sn 31 | 0.0046 −0.0066 −0.0183 | 3.17 | 14.202 | 31 |
| 45 | Sn 31 | −0.0189 −0.0066 −0.0000 | 2.53 | 14.277 | 30 |
| 46 | Sn 37 | 0.0000 −0.0200 0.0000 | 2.72 | 13.889 | 30 |
| 47 | Sn 37 | 0.0046 −0.0066 −0.0183 | 3.06 | 11.707 | 30 |
| 48 | Sn 37 | −0.0189 −0.0066 −0.0000 | 1.72 | 12.068 | 31 |
| 49 | Sn 43 | 0.0000 −0.0200 0.0000 | 0.77 | 3.969 | 29 |
| 50 | Sn 43 | 0.0046 −0.0066 −0.0183 | 2.13 | 6.489 | 31 |
| 51 | Sn 43 | −0.0189 −0.0066 −0.0000 | 0.73 | 5.772 | 32 |
| 52 | Sn 49 | 0.0000 −0.0200 0.0000 | 0.60 | 2.634 | 30 |
| 53 | Sn 49 | 0.0046 −0.0066 −0.0183 | −0.34 | 4.748 | 30 |
| 54 | Sn 49 | −0.0189 −0.0066 −0.0000 | 1.41 | 3.117 | 30 |

## The run that the report quotes

```
DAV:  24    -0.864749459987E+03   -0.47354E-04   -0.73195E-05 27056   0.801E-02    0.820E-02
DAV:  25    -0.864749536734E+03   -0.76747E-04   -0.49715E-05 32664   0.625E-02    0.349E-02
DAV:  26    -0.864749559505E+03   -0.22772E-04   -0.20654E-05 20872   0.395E-02    0.148E-02
DAV:  27    -0.864749573879E+03   -0.14373E-04   -0.99632E-06 19072   0.252E-02    0.106E-02
DAV:  28    -0.864749584616E+03   -0.10738E-04   -0.27596E-06 14752   0.200E-02    0.522E-03
DAV:  29    -0.864749587870E+03   -0.32533E-05   -0.18356E-06 14304   0.201E-02    0.336E-03
DAV:  30    -0.864749589257E+03   -0.13875E-05   -0.13476E-06 14088   0.152E-02
   1 F= -.86474959E+03 E0= -.86472006E+03  d E =-.590582E-01  mag=    27.8328
```

```
  FREE ENERGIE OF THE ION-ELECTRON SYSTEM (eV)
  ---------------------------------------------------
  free  energy   TOTEN  =      -864.74958926 eV

  energy  without entropy=     -864.69053104  energy(sigma->0) =     -864.72006015
 POSITION                                       TOTAL-FORCE (eV/Angst)
 -----------------------------------------------------------------------------------
      3.08903      6.75538      7.45327        -0.230045     -0.010605     -0.421827
      3.08903     13.51077      7.45327        -0.000821      0.000565     -0.005731
      3.08903     10.13308      7.45327        -0.000739      0.000466     -0.005801
     -1.76779      6.75538      7.44122        -0.000334      0.000571     -0.005533
     -1.76779      3.37769      7.44122        -0.000336      0.000335     -0.005418
     -1.76779     10.13308      7.44122        -0.000511      0.000310     -0.005571
      5.90715      6.75538      2.17249         0.002801     -0.001341     -0.050345
      5.90715      3.37769      2.17249         0.004260     -0.000820     -0.059717
      5.90715     10.13308      2.17249         0.003107     -0.001257     -0.051492
      1.05033      6.75538      2.16044         0.004132     -0.001312     -0.051875
      1.05033      3.37769      2.16044         0.003528     -0.001294     -0.052829
      1.05033     10.13308      2.16044         0.004564     -0.001188     -0.052485
      3.64527      6.74879      8.30521         0.151959      0.086162      0.577172
      3.64068     13.51077      8.32353         0.004556     -0.002663      0.019604
      3.64068     10.13308      8.32353        -0.000124     -0.009790      0.021028
     -1.21614      6.75538      8.31148         0.003537     -0.000911      0.020569
     -1.21614      3.37769      8.31148         0.003681     -0.000703      0.020543
     -1.21614     10.13308      8.31148         0.003424     -0.000551      0.020675
      8.32175      5.06654      0.46524        -0.011890     -0.006197     -0.000038
      8.32175     11.82192      0.46524        -0.009335      0.011918      0.004990
      8.32175      8.44423      0.46524        -0.000295      0.002285      0.006627
      3.46493      5.06654      0.45319         0.002005      0.002721      0.002364
      3.46493      1.68885      0.45319        -0.000481      0.001077      0.005354
      3.46493      8.44423      0.45319        -0.000174      0.002592      0.006981
      9.51177      6.75538      0.55255         0.027457      0.001686      0.003669
      9.51177     13.51077      0.55255         0.029485     -0.001182      0.003995
      9.51177     10.13308      0.55255         0.026816     -0.002354      0.003304
      4.65496      6.75538      0.54050         0.025630      0.001018      0.005185
      4.65496      3.37769      0.54050         0.078828     -0.003853     -0.056728
      4.65496     10.13308      0.54050         0.026481     -0.001594      0.003805
      4.92829     15.19961      8.03813         0.026275     -0.064021     -0.030815
      4.92829     11.82192      8.03813        -0.015091      0.002452      0.005168
      4.92829      8.44423      8.03813        -0.010376      0.001076     -0.013734
      0.07147      5.06654      8.02608        -0.016522     -0.000599      0.006987
      0.07147     11.82192      8.02608        -0.016591     -0.000225      0.006657
      0.07147      8.44423      8.02608        -0.017613      0.000073      0.006439
      7.23818      5.06654      2.30791        -0.030056     -0.000969      0.041882
      7.23818     11.82192      2.30791        -0.032635     -0.002918      0.039371
      7.23818      8.44423      2.30791        -0.030849     -0.001423      0.037426
      2.38136      5.06654      2.29586        -0.032074     -0.001826      0.037453
      2.38136     11.82192      2.29586        -0.032553     -0.001804      0.036890
      2.38136      8.44423      2.29586        -0.031321     -0.001866      0.036432
      4.58934      6.75538      3.94923        -0.024649     -0.001417      0.037531
      4.58934      3.37769      3.94923        -0.024972      0.000078      0.038909
      4.58934     10.13308      3.94923        -0.023569     -0.001715      0.037268
     -0.26747      6.75538      3.93718        -0.024824     -0.003231      0.036551
     -0.26747      3.37769      3.93718        -0.026013     -0.001155      0.036177
     -0.26747     10.13308      3.93718        -0.025479      0.001386      0.037302
      6.57154      5.06654      5.61028         0.039703     -0.000691     -0.051740
      6.57154     11.82192      5.61028         0.040645      0.002580     -0.055504
      6.57154      8.44423      5.61028         0.040231      0.004804     -0.054108
      1.71472      5.06654      5.59823         0.037362      0.000098     -0.059601
      1.71472     11.82192      5.59823         0.041043      0.002548     -0.055353
      1.71472      8.44423      5.59823         0.038760      0.004675     -0.058062
 -----------------------------------------------------------------------------------
    total drift:                               -0.012975      0.004561     -0.001206
```

## Frequencies at the wave vectors that the supercell holds, in THz

(0.000, 0.500, 0.000): 1.35 1.45 1.64 1.67 1.85 2.02 2.60 2.61 2.93 3.34 3.69 3.98 4.42 6.10 7.05 10.71 12.77 12.96 13.47 13.73 14.15 14.80 15.41 17.05 26.21 27.43 97.44

(−0.333, −0.333, 0.333): 1.51 1.71 1.88 2.28 2.43 2.97 3.33 3.51 3.89 4.01 4.35 4.86 5.82 6.28 6.92 10.39 12.45 13.25 14.00 14.38 14.67 15.07 15.31 16.88 26.15 27.90 97.48

(−0.333, 0.167, 0.333): 1.52 1.70 2.07 2.23 2.38 2.98 3.17 3.60 3.93 4.08 4.49 4.68 5.81 6.08 6.89 10.48 12.54 13.15 13.99 14.44 14.61 14.92 15.30 17.01 26.11 27.88 97.47

Further known sources of error: the form of the fit or interpolation.
